# The filling of voids for S634: Li2Cr2AsBr5

Its self-consistent runs, the preliminary ones and those for corrections included. Energies and band edges depend on the cutoff and k-points, and different programs and functionals share no zero
| Program | Functional | Cutoff (eV) | Cell | Å³/atom | k-points | Energy (eV) | Pressure (GPa) | Largest force (eV/Å) |
| --- | --- | --- | --- | --- | --- | --- | --- | --- |
| VASP | r2scan+rvv10 (spin) | 600 | Li4Cr4As2Br10 | 23.433 | 7 | −264.05518 | 0.002 | 0.0153 |
| VASP | r2scan+rvv10 (spin) | 500 | Li4Cr4As2Br10H1 | 22.638 | 7 | −266.90830 |  | 0.6085 |
| VASP | r2scan+rvv10 (spin) | 600 | Li4Cr4As2Br10H1 | 22.547 | 13 | −267.17165 | 0.002 | 0.0232 |
| VASP | r2scan+rvv10 (spin) | 600 | Li4Cr4As2Br10H1 | 22.547 | 36 | −267.17216 | 0.021 | 0.0310 |
| VASP | r2scan+rvv10 (spin) | 500 | Li4Cr4As2Br10H1 | 22.500 | 7 | −266.97007 |  | 1.6131 |
| VASP | r2scan+rvv10 (spin) | 600 | Li4Cr4As2Br10H1 | 22.554 | 7 | −267.17081 | −0.014 | 0.0308 |
| VASP | r2scan+rvv10 (spin) | 600 | Li4Cr4As2Br10H1 | 22.554 | 36 | −267.17286 | 0.009 | 0.0332 |
| VASP | r2scan+rvv10 (spin) | 500 | Li4Cr4As2Br10H1 | 22.547 | 7 | −267.08001 |  | 0.0322 |
| VASP | r2scan+rvv10 (spin) | 600 | Li4Cr4As2Br10H1 | 22.567 | 13 | −267.17232 | −0.022 | 0.0186 |
| VASP | r2scan+rvv10 (spin) | 600 | Li4Cr4As2Br10H1 | 22.567 | 36 | −267.17326 | 0.002 | 0.0173 |
| VASP | r2scan+rvv10 (spin) | 500 | Li4Cr4As2Br10H1 | 22.567 | 13 | −266.58525 |  | 0.9543 |
| VASP | r2scan+rvv10 (spin) | 500 | Li4Cr4As2Br10H1 | 22.567 | 13 | −267.08150 |  | 0.0222 |
| VASP | r2scan+rvv10 (spin) | 500 | Li4Cr4As2Br10H1 | 22.567 | 13 | −266.53192 |  | 0.9921 |
| VASP | r2scan+rvv10 (spin) | 500 | Li4Cr4As2Br10H1 | 22.567 | 13 | −266.68811 |  | 0.4214 |
| VASP | r2scan+rvv10 (spin) | 500 | Li4Cr4As2Br10H1 | 22.567 | 13 | −266.87058 |  | 0.2963 |
| VASP | r2scan+rvv10 (spin) | 500 | Li4Cr4As2Br10H1 | 22.567 | 13 | −266.58441 |  | 0.2397 |
| VASP | r2scan+rvv10 (spin) | 500 | Li4Cr4As2Br10H1 | 22.567 | 13 | −266.93242 |  | 0.3587 |
| VASP | r2scan+rvv10 (spin) | 500 | Li4Cr4As2Br10H1 | 22.567 | 13 | −266.67083 |  | 0.4998 |
| VASP | r2scan+rvv10 (spin) | 600 | Li4Cr4As2Br10H1 | 22.567 | 26 | −267.17327 | 0.002 | 0.0173 |
| VASP | r2scan+rvv10 (spin) | 600 | Li4Cr4As2Br10H1 | 22.533 | 13 | −267.05552 | −0.003 | 0.0151 |
| VASP | r2scan+rvv10 (spin) | 600 | Li4Cr4As2Br10H1 | 22.533 | 26 | −267.05619 | 0.027 | 0.0144 |
| VASP | r2scan+rvv10 (spin) | 500 | H2 | 11.780 | 30 | −6.81535 |  | 0.0908 |
| VASP | r2scan+rvv10 | 600 | H2 | 12.342 | 18 | −6.82594 | −0.005 | 0.0026 |
| VASP | r2scan+rvv10 | 600 | H2 | 92.855 | 18 | −6.81724 | 0.263 | 0.1969 |
| VASP | r2scan+rvv10 | 600 | H2 | 10.027 | 6 | −6.82726 | 0.050 | 0.0306 |
| VASP | r2scan+rvv10 | 600 | H2 | 14.049 | 22 | −6.82511 | −0.004 | 0.0015 |
| VASP | r2scan+rvv10 | 600 | H2 | 12.070 | 18 | −6.82573 | −0.001 | 0.0003 |
| VASP | r2scan+rvv10 | 600 | H2 | 12.070 | 75 | −6.82583 | −0.172 | 0.0006 |
| VASP | r2scan+rvv10 (spin) | 500 | Cr2As2 | 17.035 | 10 | −63.15296 |  | 0.0000 |
| VASP | r2scan+rvv10 (spin) | 600 | Cr2As2 | 16.825 | 21 | −63.16899 | −0.046 | 0.0000 |
| VASP | r2scan+rvv10 (spin) | 500 | Cr2As2 | 16.825 | 48 | −63.05713 |  | 0.0000 |
| VASP | r2scan+rvv10 (spin) | 500 | Cr2As2 | 16.825 | 48 | −63.13677 |  | 0.0000 |
| VASP | r2scan+rvv10 (spin) | 500 | Cr4As4 | 16.825 | 62 | −126.16282 |  | 0.4592 |
| VASP | r2scan+rvv10 (spin) | 500 | Cr2As2 | 16.825 | 56 | −63.13939 |  | 0.0000 |
| VASP | r2scan+rvv10 (spin) | 500 | Cr4As4 | 16.825 | 72 | −126.08857 |  | 0.0949 |
| VASP | r2scan+rvv10 (spin) | 500 | Cr4As4 | 16.825 | 72 | −126.21625 |  | 0.1331 |
| VASP | r2scan+rvv10 (spin) | 600 | Cr2As2 | 16.505 | 21 | −63.23764 | −0.029 | 0.0000 |
| VASP | r2scan+rvv10 (spin) | 600 | Cr2As2 | 16.508 | 21 | −63.23779 | 0.079 | 0.0000 |
| VASP | r2scan+rvv10 (spin) | 600 | Cr2As2 | 16.508 | 144 | −63.23850 | −0.001 | 0.0000 |
| VASP | r2scan+rvv10 (spin) | 600 | Cr2As2 | 16.825 | 135 | −63.17281 | 0.034 | 0.0000 |
| VASP | r2scan+rvv10 (spin) | 500 | Cr2As2 | 17.035 | 48 | −63.13419 |  | 0.0000 |
| VASP | r2scan+rvv10 (spin) | 500 | Cr2As2 | 17.035 | 48 | −63.01697 |  | 0.0000 |
| VASP | r2scan+rvv10 (spin) | 500 | Cr4As4 | 17.035 | 62 | −126.13546 |  | 0.4251 |
| VASP | r2scan+rvv10 (spin) | 500 | Cr2As2 | 17.035 | 56 | −63.13803 |  | 0.0000 |
| VASP | r2scan+rvv10 (spin) | 600 | Cr4As4 | 16.454 | 17 | −126.33885 | 0.027 | 0.0240 |
| VASP | r2scan+rvv10 (spin) | 600 | Cr4As4 | 16.454 | 77 | −126.33026 | 0.144 | 0.0300 |
| VASP | r2scan+rvv10 (spin) | 500 | Cr2As2 | 16.508 | 48 | −62.97388 |  | 0.0000 |
| VASP | r2scan+rvv10 (spin) | 500 | Cr2As2 | 16.508 | 48 | −63.20445 |  | 0.0000 |
| VASP | r2scan+rvv10 (spin) | 500 | Cr4As4 | 16.508 | 62 | −125.88849 |  | 0.7941 |
| VASP | r2scan+rvv10 (spin) | 500 | Cr2As2 | 16.508 | 56 | −62.97702 |  | 0.0000 |
| VASP | r2scan+rvv10 (spin) | 600 | Cr4As4 | 16.474 | 17 | −126.33800 | −0.006 | 0.0018 |
| VASP | r2scan+rvv10 (spin) | 600 | Cr4As4 | 16.462 | 17 | −126.33887 | 0.097 | 0.0014 |
| VASP | r2scan+rvv10 (spin) | 600 | Cr4As4 | 16.462 | 77 | −126.33048 | 0.087 | 0.0086 |
| VASP | r2scan+rvv10 (spin) | 500 | Cr2Br6 | 28.369 | 5 | −119.93638 |  | 0.0331 |
| VASP | r2scan+rvv10 (spin) | 600 | Cr2Br6 | 26.500 | 4 | −120.01671 | −0.011 | 0.0011 |
| VASP | r2scan+rvv10 | 500 | Cr2Br6 | 26.500 | 5 | −114.64645 |  | 0.4877 |
| VASP | r2scan+rvv10 (spin) | 500 | Cr2Br6 | 26.500 | 5 | −119.98252 |  | 0.0051 |
| VASP | r2scan+rvv10 (spin) | 500 | Cr2Br6 | 26.500 | 5 | −119.95064 |  | 0.0162 |
| VASP | r2scan+rvv10 (spin) | 500 | Cr4Br12 | 26.500 | 4 | −239.95927 |  | 0.0068 |
| VASP | r2scan+rvv10 (spin) | 500 | Cr2Br6 | 26.500 | 8 | −119.98246 |  | 0.0043 |
| VASP | r2scan+rvv10 (spin) | 500 | Cr4Br12 | 26.500 | 4 | −239.89884 |  | 0.0159 |
| VASP | r2scan+rvv10 (spin) | 600 | Cr2Br6 | 26.500 | 19 | −120.01570 | 0.071 | 0.0032 |
| VASP | r2scan+rvv10 (spin) | 500 | Li1Br1 | 20.878 | 10 | −20.60768 |  | 0.0000 |
| VASP | r2scan+rvv10 | 600 | Li1Br1 | 20.242 | 8 | −20.60864 | 0.021 | 0.0000 |
| VASP | r2scan+rvv10 | 600 | Li1Br1 | 20.242 | 29 | −20.61835 | −0.082 | 0.0000 |
| VASP | r2scan+rvv10 (spin) | 500 | H4 | 16.113 | 15 | −13.61795 |  | 0.0800 |
| VASP | r2scan+rvv10 | 600 | H4 | 82.450 | 12 | −13.63370 | 0.179 | 0.0943 |
| VASP | r2scan+rvv10 (spin) | 500 | Cr4As4 | 17.198 | 12 | −126.29397 |  | 0.0403 |
| VASP | r2scan+rvv10 (spin) | 600 | Cr4As4 | 16.804 | 16 | −126.35345 | −0.010 | 0.0046 |
| VASP | r2scan+rvv10 (spin) | 500 | Cr4As4 | 16.804 | 40 | −126.21651 |  | 0.1267 |
| VASP | r2scan+rvv10 (spin) | 500 | Cr4As4 | 16.804 | 40 | −126.27616 |  | 0.0069 |
| VASP | r2scan+rvv10 (spin) | 500 | Cr4As4 | 16.804 | 40 | −126.10564 |  | 0.0912 |
| VASP | r2scan+rvv10 (spin) | 500 | Cr4As4 | 16.804 | 40 | −126.10186 |  | 0.0050 |
| VASP | r2scan+rvv10 (spin) | 500 | Cr8As8 | 16.804 | 53 | −252.35322 |  | 0.4127 |
| VASP | r2scan+rvv10 (spin) | 500 | Cr4As4 | 16.804 | 48 | −126.27965 |  | 0.0109 |
| VASP | r2scan+rvv10 (spin) | 500 | Cr8As8 | 16.804 | 36 | −252.20246 |  | 0.1011 |
| VASP | r2scan+rvv10 (spin) | 500 | Cr4As4 | 16.804 | 46 | −126.28411 |  | 0.0016 |
| VASP | r2scan+rvv10 (spin) | 500 | Cr8As8 | 16.804 | 30 | −252.12282 |  | 0.3834 |
| VASP | r2scan+rvv10 (spin) | 500 | Cr4As4 | 16.804 | 48 | −126.27938 |  | 0.0082 |
| VASP | r2scan+rvv10 (spin) | 600 | Cr4As4 | 16.508 | 16 | −126.46461 | 0.080 | 0.0061 |
| VASP | r2scan+rvv10 (spin) | 600 | Cr4As4 | 16.554 | 18 | −126.47375 | −0.088 | 0.0086 |
| VASP | r2scan+rvv10 (spin) | 600 | Cr4As4 | 16.554 | 75 | −126.47436 | −0.288 | 0.0062 |
| VASP | r2scan+rvv10 (spin) | 600 | Cr4As4 | 16.804 | 72 | −126.34653 | 0.158 | 0.0036 |
| VASP | r2scan+rvv10 (spin) | 500 | Cr4As4 | 17.198 | 40 | −126.23520 |  | 0.0303 |
| VASP | r2scan+rvv10 (spin) | 500 | Cr4As4 | 17.198 | 40 | −126.02494 |  | 0.0778 |
| VASP | r2scan+rvv10 (spin) | 500 | Cr4As4 | 17.198 | 40 | −126.17610 |  | 0.0930 |
| VASP | r2scan+rvv10 (spin) | 600 | Cr4As4 | 16.414 | 16 | −126.36584 | 0.047 | 0.0118 |
| VASP | r2scan+rvv10 (spin) | 600 | Cr4As4 | 16.414 | 72 | −126.36184 | 0.259 | 0.0135 |
| VASP | r2scan+rvv10 (spin) | 500 | Cr4As4 | 16.554 | 40 | −125.93014 |  | 0.0119 |
| VASP | r2scan+rvv10 (spin) | 500 | Cr4As4 | 16.554 | 40 | −126.09477 |  | 0.0491 |
| VASP | r2scan+rvv10 (spin) | 500 | Cr4As4 | 16.554 | 40 | −125.55399 |  | 0.1756 |
| VASP | r2scan+rvv10 (spin) | 500 | Cr4As4 | 16.554 | 40 | −126.39313 |  | 0.0056 |
| VASP | r2scan+rvv10 (spin) | 500 | Cr8As8 | 16.554 | 33 | −252.17368 |  | 0.1579 |
| VASP | r2scan+rvv10 (spin) | 500 | Cr4As4 | 16.554 | 46 | −125.92228 |  | 0.0159 |
| VASP | r2scan+rvv10 (spin) | 500 | Cr8As8 | 16.554 | 30 | −252.10234 |  | 0.6568 |
| VASP | r2scan+rvv10 (spin) | 500 | Cr4As4 | 16.554 | 48 | −125.92311 |  | 0.0028 |
| VASP | r2scan+rvv10 (spin) | 500 | Cr2Br6 | 31.342 | 5 | −119.78610 |  | 0.0491 |
| VASP | r2scan+rvv10 (spin) | 600 | Cr2Br6 | 26.516 | 4 | −120.01692 | −0.065 | 0.0121 |
| VASP | r2scan+rvv10 (spin) | 600 | Cr2Br6 | 26.515 | 4 | −120.01677 | 0.003 | 0.0026 |
| VASP | r2scan+rvv10 | 500 | Cr2Br6 | 26.515 | 5 | −114.64649 |  | 0.4923 |
| VASP | r2scan+rvv10 (spin) | 500 | Cr2Br6 | 26.515 | 5 | −119.98249 |  | 0.0044 |
| VASP | r2scan+rvv10 (spin) | 500 | Cr2Br6 | 26.515 | 5 | −119.95058 |  | 0.0202 |
| VASP | r2scan+rvv10 (spin) | 500 | Cr4Br12 | 26.515 | 4 | −239.95920 |  | 0.0054 |
| VASP | r2scan+rvv10 (spin) | 500 | Cr2Br6 | 26.515 | 8 | −119.98245 |  | 0.0040 |
| VASP | r2scan+rvv10 (spin) | 500 | Cr4Br12 | 26.515 | 4 | −239.89869 |  | 0.0189 |
| VASP | r2scan+rvv10 (spin) | 600 | Cr2Br6 | 26.515 | 19 | −120.01572 | 0.069 | 0.0012 |
| VASP | r2scan+rvv10 (spin) | 500 | Cr2Br6 | 31.342 | 14 | −119.78608 |  | 0.0490 |
| VASP | r2scan+rvv10 (spin) | 500 | Cr2Br6 | 31.342 | 14 | −119.75584 |  | 0.0468 |
| VASP | r2scan+rvv10 (spin) | 500 | Cr4Br12 | 31.342 | 8 | −239.57105 |  | 0.0500 |
| VASP | r2scan+rvv10 (spin) | 500 | Li5Cr1Br8 | 22.853 | 7 | −163.01836 |  | 0.0618 |
| VASP | r2scan+rvv10 (spin) | 600 | Li5Cr1Br8 | 22.513 | 5 | −163.02250 | 0.004 | 0.0132 |
| VASP | r2scan+rvv10 | 500 | Li5Cr1Br8 | 22.513 | 7 | −159.95275 |  | 0.2391 |
| VASP | r2scan+rvv10 (spin) | 500 | Li5Cr1Br8 | 22.513 | 7 | −163.02777 |  | 0.0129 |
| VASP | r2scan+rvv10 (spin) | 500 | Li10Cr2Br16 | 22.513 | 6 | −326.05389 |  | 0.0160 |
| VASP | r2scan+rvv10 (spin) | 500 | Li5Cr1Br8 | 22.513 | 10 | −163.02718 |  | 0.0129 |
| VASP | r2scan+rvv10 (spin) | 600 | Li5Cr1Br8 | 22.513 | 18 | −163.06741 | −0.060 | 0.0140 |
| VASP | r2scan+rvv10 (spin) | 600 | Li4Cr4As2Br10H1 | 22.567 | 26 | −267.17325 | −0.009 | 0.0152 |
